# A shear to the peak of the stress for S4: Na8Li7Ga7Cu8Br30

Its self-consistent runs, the preliminary ones and those for corrections included. Energies and band edges depend on the program, functional, cutoff and k-points. A gap that is reported also takes in k-points off these meshes
| Program | Functional | Cutoff (eV) | Cell | Å³/atom | k-points | Energy (eV) | Band edges on its mesh (eV) | Pressure (GPa) | Largest force (eV/Å) |
| --- | --- | --- | --- | --- | --- | --- | --- | --- | --- |
| Our DFT code | r2scan+rvv10 | 500 | Na8Li7Cu8Ga7Br30 | 24.251 | 6 | −176714.76798 | 4.4905 6.1957 | −0.000 | 0.0028 |
| Our DFT code | r2scan+rvv10 | 500 | Na8Li7Cu8Ga7Br30 | 24.251 | 19 | −176714.76875 | 4.4928 6.1956 | −0.000 | 0.0030 |
| Our DFT code | r2scan+rvv10 | 500 | Na8Li7Cu8Ga7Br30 | 24.251 | 7 | −176714.76084 | 4.4967 6.1917 | 0.006 | 0.0020 |
| Our DFT code | r2scan+rvv10 | 500 | Na8Li7Cu8Ga7Br30 | 24.494 | 7 | −176714.74571 | 4.3874 6.0764 | −0.202 | 0.0027 |
| Our DFT code | r2scan+rvv10 | 500 | Na8Li7Cu8Ga7Br30 | 24.494 | 7 | −176714.74561 | 4.3851 6.1082 | −0.202 | 0.0020 |
| Our DFT code | r2scan+rvv10 | 500 | Na8Li7Cu8Ga7Br30 | 24.494 | 7 | −176714.74485 | 4.4077 6.0854 | −0.236 | 0.0018 |
| Our DFT code | r2scan+rvv10 | 500 | Na8Li7Cu8Ga7Br30 | 24.251 | 7 | −176714.75674 | 4.5052 6.1939 | 0.008 | 0.0013 |
| Our DFT code | r2scan+rvv10 | 500 | Na8Li7Cu8Ga7Br30 | 24.251 | 7 | −176714.75557 | 4.4931 6.1815 | −0.000 | 0.0006 |
| Our DFT code | r2scan+rvv10 | 500 | Na8Li7Cu8Ga7Br30 | 24.256 | 7 | −176714.76090 | 4.4961 6.1900 | −0.000 | 0.0005 |
| Our DFT code | r2scan+rvv10 | 500 | Na8Li7Cu8Ga7Br30 | 24.269 | 7 | −176714.64740 | 4.4958 6.1712 | 0.016 | 0.0006 |
| Our DFT code | r2scan+rvv10 | 500 | Na8Li7Cu8Ga7Br30 | 24.281 | 7 | −176714.64771 | 4.4931 6.1644 | 0.002 | 0.0004 |
| Our DFT code | r2scan+rvv10 | 500 | Na8Li7Cu8Ga7Br30 | 24.314 | 7 | −176714.30034 | 4.4918 6.1083 | 0.056 | 0.0011 |
| Our DFT code | r2scan+rvv10 | 500 | Na8Li7Cu8Ga7Br30 | 24.373 | 7 | −176714.30267 | 4.4716 6.0811 | 0.004 | 0.0014 |
| Our DFT code | r2scan+rvv10 | 500 | Na8Li7Cu8Ga7Br30 | 24.463 | 7 | −176713.98200 | 4.2961 6.2227 | 0.121 | 0.0012 |
| Our DFT code | r2scan+rvv10 | 500 | Na8Li7Cu8Ga7Br30 | 24.590 | 7 | −176714.03769 | 4.2564 6.1134 | 0.039 | 0.0010 |
| Our DFT code | r2scan+rvv10 | 500 | Na8Li7Cu8Ga7Br30 | 24.648 | 7 | −176714.03891 | 4.2362 6.0873 | −0.003 | 0.0007 |
| Our DFT code | r2scan+rvv10 | 500 | Na8Li7Cu8Ga7Br30 | 24.327 | 7 | −176714.50039 | 4.4786 6.1232 | −0.009 | 0.0007 |
| Our DFT code | r2scan+rvv10 | 500 | Na8Li7Cu8Ga7Br30 | 24.317 | 7 | −176714.50082 | 4.4809 6.1262 | 0.002 | 0.0020 |
| Our DFT code | r2scan+rvv10 | 500 | Na8Li7Cu8Ga7Br30 | 24.418 | 7 | −176714.05549 | 4.4574 6.0333 | 0.031 | 0.0010 |
| Our DFT code | r2scan+rvv10 | 500 | Na8Li7Cu8Ga7Br30 | 24.456 | 7 | −176714.05823 | 4.4410 6.0161 | 0.002 | 0.0017 |
| Our DFT code | r2scan+rvv10 | 500 | Na8Li7Cu8Ga7Br30 | 24.414 | 7 | −176714.18567 | 4.4561 6.0483 | 0.000 | 0.0012 |
| Our DFT code | r2scan+rvv10 | 500 | Na8Li7Cu8Ga7Br30 | 24.498 | 7 | −176713.92239 | 4.4232 5.9857 | 0.013 | 0.0009 |
| Our DFT code | r2scan+rvv10 | 500 | Na8Li7Cu8Ga7Br30 | 24.513 | 7 | −176713.92339 | 4.4167 5.9795 | 0.002 | 0.0011 |
